# A pull to the peak of the stress for F1-1: AcV9Sn2

Its self-consistent runs, the preliminary ones and those for corrections included. Energies and band edges depend on the cutoff and k-points, and different programs and functionals share no zero
| Program | Functional | Cutoff (eV) | Cell | Å³/atom | k-points | Energy (eV) | Pressure (GPa) | Largest force (eV/Å) |
| --- | --- | --- | --- | --- | --- | --- | --- | --- |
| Our DFT code | r2scan+rvv10 (spin) | 500 | Ac2V18Sn4 | 18.056 | 6 | −108723.34274 | −0.247 | 0.1240 |
| Our DFT code | r2scan+rvv10 (spin) | 500 | Ac2V18Sn4 | 18.022 | 19 | −108723.33252 | 0.007 | 0.0015 |
| Our DFT code | r2scan+rvv10 (spin) | 500 | Ac2V18Sn4 | 18.022 | 32 | −108723.33419 | 0.001 | 0.0077 |
| Our DFT code | r2scan+rvv10 (spin) | 500 | Ac2V18Sn4 | 18.101 | 53 | −108723.31914 | −0.501 | 0.0017 |
| Our DFT code | r2scan+rvv10 (spin) | 500 | Ac2V18Sn4 | 18.282 | 53 | −108723.29482 | −1.553 | 0.0004 |
| Our DFT code | r2scan+rvv10 (spin) | 500 | Ac2V18Sn4 | 18.282 | 53 | −108723.29595 | −1.475 | 0.0006 |
| Our DFT code | r2scan+rvv10 (spin) | 500 | Ac2V18Sn4 | 18.100 | 53 | −108723.29387 | −0.458 | 0.0014 |
| Our DFT code | r2scan+rvv10 (spin) | 500 | Ac2V18Sn4 | 18.089 | 53 | −108723.31986 | −0.432 | 0.0020 |
| Our DFT code | r2scan+rvv10 (spin) | 500 | Ac2V18Sn4 | 18.276 | 53 | −108723.04663 | −1.691 | 0.0010 |
| Our DFT code | r2scan+rvv10 (spin) | 500 | Ac2V18Sn4 | 18.311 | 53 | −108723.04799 | −1.859 | 0.0004 |
| Our DFT code | r2scan+rvv10 (spin) | 500 | Ac2V18Sn4 | 18.584 | 53 | −108722.18934 | −3.427 | 0.0016 |
| Our DFT code | r2scan+rvv10 (spin) | 500 | Ac2V18Sn4 | 18.615 | 53 | −108722.18989 | −3.580 | 0.0035 |
| Our DFT code | r2scan+rvv10 (spin) | 500 | Ac2V18Sn4 | 18.893 | 53 | −108720.84474 | −4.897 | 0.0010 |
| Our DFT code | r2scan+rvv10 (spin) | 500 | Ac2V18Sn4 | 18.947 | 53 | −108720.84624 | −5.135 | 0.0061 |
| Our DFT code | r2scan+rvv10 (spin) | 500 | Ac2V18Sn4 | 19.254 | 53 | −108719.08826 | −6.237 | 0.0063 |
| Our DFT code | r2scan+rvv10 (spin) | 500 | Ac2V18Sn4 | 19.304 | 53 | −108719.08946 | −6.438 | 0.0037 |
| Our DFT code | r2scan+rvv10 (spin) | 500 | Ac2V18Sn4 | 19.640 | 53 | −108717.02514 | −7.319 | 0.0040 |
| Our DFT code | r2scan+rvv10 (spin) | 500 | Ac2V18Sn4 | 19.955 | 53 | −108714.76599 | −7.829 | 0.0082 |
| Our DFT code | r2scan+rvv10 (spin) | 500 | Ac2V18Sn4 | 20.008 | 53 | −108714.77063 | −8.023 | 0.0093 |
| Our DFT code | r2scan+rvv10 (spin) | 500 | Ac2V18Sn4 | 20.014 | 53 | −108714.77267 | −8.059 | 0.0048 |
| Our DFT code | r2scan+rvv10 (spin) | 500 | Ac2V18Sn4 | 20.366 | 53 | −108712.42931 | −8.537 | 0.0057 |
| Our DFT code | r2scan+rvv10 (spin) | 500 | Ac2V18Sn4 | 20.315 | 53 | −108712.43303 | −8.451 | 0.0075 |
| Our DFT code | r2scan+rvv10 (spin) | 500 | Ac2V18Sn4 | 20.246 | 53 | −108712.43459 | −8.336 | 0.0093 |
| Our DFT code | r2scan+rvv10 (spin) | 500 | Ac2V18Sn4 | 20.445 | 53 | −108710.09985 | −8.530 | 0.0137 |
| Our DFT code | r2scan+rvv10 (spin) | 500 | Ac2V18Sn4 | 20.208 | 53 | −108710.11261 | −8.252 | 0.0067 |
| Our DFT code | r2scan+rvv10 (spin) | 500 | Ac2V18Sn4 | 20.097 | 53 | −108708.24604 | −7.342 | 0.0030 |
| Our DFT code | r2scan+rvv10 | 500 | Ac2V18Sn4 | 20.351 | 53 | −108708.20556 | −8.490 | 0.0081 |
| Our DFT code | r2scan+rvv10 | 500 | Ac2V18Sn4 | 20.147 | 53 | −108708.25975 | −7.494 | 0.0063 |
| Our DFT code | r2scan+rvv10 (spin) | 500 | Ac2V18Sn4 | 20.134 | 53 | −108713.61044 | −8.220 | 0.0096 |
